# Searches of neighbouring compositions: Ca9Ge4Kr5O27

DFT here is VASP in r²SCAN+rVV10. “The potential” is a learned interatomic potential.

GeKrO4, as DFT relaxed it:
P1; a 7.666, b 7.671, c 17.070, α 84.4, β 83.4, γ 81.8
Ge 0.490 0.691 0.560
Ge 0.266 0.962 0.444
Ge 0.091 0.638 0.444
Ge 0.314 0.366 0.559
Ge 0.991 0.190 0.560
Ge 0.767 0.461 0.444
Ge 0.592 0.137 0.444
Ge 0.815 0.866 0.560
Kr 0.416 0.663 0.793
Kr 0.067 0.765 0.200
Kr 0.568 0.666 0.264
Kr 0.950 0.591 0.743
Kr 0.005 0.062 0.802
Kr 0.667 0.157 0.213
Kr 0.133 0.238 0.258
Kr 0.511 0.158 0.740
O 0.103 0.750 0.963
O 0.788 0.620 0.075
O 0.979 0.090 0.046
O 0.262 0.227 0.922
O 0.388 0.519 0.614
O 0.442 0.059 0.390
O 0.190 0.810 0.389
O 0.639 0.769 0.614
O 0.164 0.364 0.917
O 0.292 0.443 0.075
O 0.464 0.902 0.092
O 0.246 0.786 0.974
O 0.255 0.463 0.467
O 0.990 0.700 0.537
O 0.325 0.865 0.537
O 0.091 0.128 0.467
O 0.600 0.373 0.944
O 0.387 0.050 0.082
O 0.413 0.484 0.105
O 0.692 0.804 0.913
O 0.891 0.017 0.614
O 0.940 0.560 0.390
O 0.693 0.308 0.390
O 0.141 0.267 0.614
O 0.605 0.948 0.918
O 0.840 0.064 0.027
O 0.870 0.474 0.081
O 0.747 0.392 0.914
O 0.756 0.962 0.467
O 0.490 0.201 0.536
O 0.826 0.365 0.537
O 0.591 0.626 0.467
Ge has 4 O at 1.75–1.76 Å; O–O contacts of 1.21 Å.

The relaxation of GeKrO4 on the coarser k-mesh, printed by the script:
step   energy/eV  volume/Å³  force/(eV/Å)  pressure/GPa  cycles
   1  -431.73378   1015.758        0.4737         1.056      27
   2  -431.74722    995.991        0.4966         1.224      15
   3   -431.8219    978.706        0.2999         0.874      17
   4  -431.85467    993.963        0.1115         0.276      20
   5  -431.86714    987.016        0.0308         0.006      17
   6  -431.86887    983.331        0.0404        -0.081      15
   7   -431.8652    972.529        0.0942        -0.027      17
   8   -431.8708    979.582        0.0424        -0.035      17
   9  -431.87217    979.738        0.0773         0.007      11
  10  -431.87388    983.539        0.1171        -0.028      12
  11  -431.87533    985.896         0.043         0.064      13
  12  -431.86938    996.614        0.0578        -0.016      20
  13  -431.87562    989.848        0.0514        -0.095      15
  14   -431.8756    989.848          0.05        -0.058      26
  15  -431.87262    973.603        0.0503         0.119      17
  16  -431.87685     983.61        0.0124        -0.028      19

VASP's OSZICAR for GeKrO4, on the final 3×3×2 k-mesh:
       N       E                     dE             d eps       ncg     rms          rms(c)
DAV:   1     0.687554199037E+04    0.68755E+04   -0.16047E+05 14895   0.359E+03
DAV:   2     0.149481826410E+04   -0.53807E+04   -0.49195E+04 12525   0.144E+03
DAV:   3    -0.242771463579E+03   -0.17376E+04   -0.16660E+04 13485   0.430E+02
DAV:   4    -0.515994721360E+03   -0.27322E+03   -0.26370E+03 14115   0.217E+02
DAV:   5    -0.551373761804E+03   -0.35379E+02   -0.35257E+02 16830   0.750E+01
DAV:   6    -0.552582508255E+03   -0.12087E+01   -0.12071E+01 15540   0.151E+01    0.771E+01
DAV:   7    -0.436339170105E+03    0.11624E+03   -0.18942E+01 14790   0.555E+01    0.526E+01
DAV:   8    -0.431619686034E+03    0.47195E+01   -0.72975E+01 15930   0.540E+01    0.177E+01
DAV:   9    -0.432908695460E+03   -0.12890E+01   -0.11712E+01 14100   0.122E+01    0.301E+01
DAV:  10    -0.431701836711E+03    0.12069E+01   -0.31480E+00 15210   0.106E+01    0.465E+01
DAV:  11    -0.431650813505E+03    0.51023E-01   -0.19099E+00 15195   0.783E+00    0.510E+00
DAV:  12    -0.431884717423E+03   -0.23390E+00   -0.86541E-01 14520   0.677E+00    0.344E+01
DAV:  13    -0.431881365154E+03    0.33523E-02   -0.20778E-01 15675   0.245E+00    0.227E+01
DAV:  14    -0.431873605532E+03    0.77596E-02   -0.14573E-01 15390   0.187E+00    0.106E+01
DAV:  15    -0.431879416104E+03   -0.58106E-02   -0.24146E-02 15570   0.867E-01    0.361E+00
DAV:  16    -0.431880324286E+03   -0.90818E-03   -0.80476E-03 15105   0.647E-01    0.263E-01
DAV:  17    -0.431880302698E+03    0.21588E-04   -0.27287E-03 16545   0.278E-01    0.456E-01
DAV:  18    -0.431880094353E+03    0.20834E-03   -0.57764E-04 15435   0.126E-01    0.628E-01
DAV:  19    -0.431879653524E+03    0.44083E-03   -0.23362E-04 14190   0.128E-01    0.343E-02
DAV:  20    -0.431879192010E+03    0.46151E-03   -0.31660E-04 15090   0.171E-01    0.433E-01
DAV:  21    -0.431878988057E+03    0.20395E-03   -0.42690E-04 14580   0.100E-01    0.156E-01
DAV:  22    -0.431878949400E+03    0.38658E-04   -0.37699E-04 13770   0.103E-01    0.137E-01
DAV:  23    -0.431878909607E+03    0.39792E-04   -0.99736E-05 11700   0.451E-02    0.195E-02
DAV:  24    -0.431878896735E+03    0.12873E-04   -0.11156E-05  7560   0.274E-02
   1 F= -.43187890E+03 E0= -.43187890E+03  d E =-.106626E-12  mag=    16.0000

Ca4Ge2KrO8, as DFT relaxed it:
P1; a 5.396, b 5.494, c 9.114, α 73.8, β 89.9, γ 60.7
Ca 0.333 0.814 0.042
Ca 0.639 0.202 0.956
Ca 0.260 0.028 0.658
Ca 0.778 0.979 0.341
Ge 0.053 0.363 0.215
Ge 0.916 0.636 0.785
Kr 0.453 0.493 0.503
O 0.004 0.721 0.173
O 0.000 0.264 0.838
O 0.228 0.648 0.831
O 0.748 0.369 0.138
O 0.767 0.799 0.588
O 0.074 0.191 0.412
O 0.625 0.868 0.863
O 0.373 0.127 0.156
Ca has 5 or 6 O at 2.20–2.60 Å; Ge has 4 O at 1.75–1.78 Å.

The relaxation of Ca4Ge2KrO8 on the coarser k-mesh, printed by the script:
step   energy/eV  volume/Å³  force/(eV/Å)  pressure/GPa  cycles
   1  -170.39094    223.825        0.3766         0.475      11
   2  -170.40587    223.363        0.0373         0.071      13
   3   -170.4052     223.61        0.0287         -0.35      10
   4  -170.40618    223.336        0.0191         0.042      12

VASP's OSZICAR for Ca4Ge2KrO8, on the final 5×5×3 k-mesh:
       N       E                     dE             d eps       ncg     rms          rms(c)
DAV:   1    -0.170401400407E+03   -0.17040E+03   -0.35159E+00  9632   0.190E+01    0.179E+00
DAV:   2    -0.170408653664E+03   -0.72533E-02   -0.32849E-01 11856   0.676E+00    0.231E+00
DAV:   3    -0.170409793352E+03   -0.11397E-02   -0.22511E-02  9680   0.121E+00    0.187E+00
DAV:   4    -0.170407306019E+03    0.24873E-02   -0.12250E-02 11088   0.943E-01    0.128E+00
DAV:   5    -0.170406311660E+03    0.99436E-03   -0.57221E-03 11112   0.765E-01    0.595E-01
DAV:   6    -0.170406284983E+03    0.26677E-04   -0.25802E-03 11328   0.374E-01    0.315E-01
DAV:   7    -0.170406281621E+03    0.33617E-05   -0.18665E-04 10504   0.138E-01    0.188E-01
DAV:   8    -0.170406241563E+03    0.40058E-04   -0.82300E-05  9440   0.936E-02    0.113E-01
DAV:   9    -0.170406230441E+03    0.11122E-04   -0.55336E-05  9904   0.515E-02    0.597E-02
DAV:  10    -0.170406230038E+03    0.40340E-06   -0.18835E-06  5256   0.173E-02
   1 F= -.17040623E+03 E0= -.17040623E+03  d E =-.112023E-30

GeO2, as DFT relaxed it:
P42/mnm; a 4.403, b 4.403, c 2.876, α 90.0, β 90.0, γ 90.0
Ge 2a 0.500 0.500 0.500
O 4f 0.806 0.194 0.500
Ge has 6 O at 1.88–1.90 Å.

The relaxation of GeO2 on the coarser k-mesh, printed by the script:
step  energy/eV  volume/Å³  force/(eV/Å)  pressure/GPa  cycles
   1  -61.28374       55.9        0.2027        -0.283      10
   2   -61.2831     56.062        0.1717         -1.47      13
   3  -61.29943     55.623         0.021         0.582      13
   4  -61.29972     55.755        0.0002        -0.128      13

VASP's OSZICAR for GeO2, on the final 8×5×5 k-mesh:
       N       E                     dE             d eps       ncg     rms          rms(c)
DAV:   1    -0.612937674717E+02   -0.61294E+02   -0.15836E+00  5232   0.227E+01    0.103E+00
DAV:   2    -0.612976533058E+02   -0.38858E-02   -0.23276E-01  6032   0.989E+00    0.200E+00
DAV:   3    -0.612993067891E+02   -0.16535E-02   -0.10486E-02  5344   0.110E+00    0.179E+00
DAV:   4    -0.613005169439E+02   -0.12102E-02   -0.81537E-03  4936   0.181E+00    0.273E-01
DAV:   5    -0.613004926121E+02    0.24332E-04   -0.69825E-04  6200   0.424E-01    0.616E-02
DAV:   6    -0.613004669287E+02    0.25683E-04   -0.14744E-04  5704   0.252E-01    0.222E-02
DAV:   7    -0.613004669269E+02    0.18663E-08   -0.17092E-05  5480   0.446E-02
   1 F= -.61300467E+02 E0= -.61300467E+02  d E =-.455795E-17

O, as DFT relaxed it:
C2/m; a 5.628, b 3.272, c 4.215, α 90.0, β 121.6, γ 90.0
O 4i 0.521 0.500 0.156
O–O contacts of 1.21 Å.

The relaxation of O on the coarser k-mesh, printed by the script:
step  energy/eV  volume/Å³  force/(eV/Å)  pressure/GPa  cycles
   1    -11.602     37.096        1.6861          -3.3      19
   2   -11.6032     36.359        1.6812        -3.323      12
   3   -11.6108     32.084        1.4125         -2.62      13
   4  -11.61164     31.813        1.3278         3.004      12
   5  -11.62405     36.474        0.3525        -0.935      14
   6  -11.62739     34.811        0.1658        -0.515      12
   7  -11.62689     31.366        0.0635          0.44      13
   8  -11.63092     33.064        0.2554        -0.515      13
   9  -11.63252     32.194          0.31        -0.506      11
  10  -11.63317      32.34        0.2846         0.635      12
  11  -11.63546     32.888        0.1296        -0.302      12
  12  -11.63578     32.996        0.1049        -0.259      11
  13  -11.63597     33.188        0.0408        -0.013      12
  14  -11.63599     33.132        0.0681        -0.212      12
  15  -11.63602     33.067        0.0033        -0.077      12

VASP's OSZICAR for O, on the final 13×12×9 k-mesh:
       N       E                     dE             d eps       ncg     rms          rms(c)
DAV:   1     0.924235187546E+02    0.92424E+02   -0.59968E+03 53452   0.733E+02
DAV:   2    -0.907791549631E+01   -0.10150E+03   -0.86574E+02 66642   0.289E+02
DAV:   3    -0.157691580353E+02   -0.66912E+01   -0.65895E+01 77135   0.691E+01
DAV:   4    -0.158821616989E+02   -0.11300E+00   -0.11291E+00 70098   0.115E+01
DAV:   5    -0.158847937027E+02   -0.26320E-02   -0.26316E-02 74327   0.192E+00
DAV:   6    -0.158848735420E+02   -0.79839E-04   -0.79832E-04 71868   0.349E-01    0.607E+00
DAV:   7    -0.115517171239E+02    0.43332E+01   -0.76151E-01 62070   0.124E+01    0.411E+00
DAV:   8    -0.116418191329E+02   -0.90102E-01   -0.29687E-01 72993   0.553E+00    0.193E+00
DAV:   9    -0.116138669820E+02    0.27952E-01   -0.87754E-02 82262   0.281E+00    0.983E-01
DAV:  10    -0.116348087841E+02   -0.20942E-01   -0.29323E-02 63256   0.196E+00    0.320E-01
DAV:  11    -0.116356508221E+02   -0.84204E-03   -0.21245E-03 70067   0.524E-01    0.127E-01
DAV:  12    -0.116357506184E+02   -0.99796E-04   -0.32597E-04 62289   0.226E-01    0.687E-02
DAV:  13    -0.116358714025E+02   -0.12078E-03   -0.10593E-04 60684   0.107E-01    0.123E-02
DAV:  14    -0.116358758479E+02   -0.44454E-05   -0.63748E-06 76452   0.201E-02    0.783E-03
DAV:  15    -0.116358775286E+02   -0.16807E-05   -0.58867E-06 61994   0.245E-02    0.395E-03
DAV:  16    -0.116358774535E+02    0.75158E-07   -0.82432E-07 63200   0.829E-03
   1 F= -.11635877E+02 E0= -.11635877E+02  d E =-.857000E-19  mag=     2.0000

The lowest states of the two searches for Ca9Ge4O17, in the potential:
group  atoms  Å³/atom  meV/atom
P1        60    14.24       0.0
P1        60    14.29       0.8
P1        60    14.27       3.1
P1        60    14.41       3.1
P1        60    14.23       5.3
P1        60    14.04       6.1
P1        60    13.90       7.3
P1        60    14.39       7.8
P1        60    13.68       8.9
P1        60    14.14      14.9
P1        60    13.80      16.8
P1        60    14.01      16.8

The lowest of them:
P1; a 6.488, b 8.533, c 15.717, α 81.9, β 85.7, γ 83.7
Ca 0.081 0.268 0.773
Ca 0.437 0.167 0.604
Ca 0.190 0.608 0.623
Ca 0.371 0.543 0.868
Ca 0.064 0.920 0.987
Ca 0.598 0.085 0.862
Ca 0.859 0.686 0.818
Ca 0.963 0.030 0.626
Ca 0.686 0.697 0.623
Ca 0.625 0.820 0.267
Ca 0.652 0.560 0.067
Ca 0.739 0.187 0.159
Ca 0.852 0.077 0.403
Ca 0.608 0.486 0.477
Ca 0.163 0.651 0.388
Ca 0.362 0.269 0.320
Ca 0.193 0.592 0.170
Ca 0.252 0.201 0.105
Ge 0.888 0.346 0.947
Ge 0.323 0.854 0.776
Ge 0.054 0.367 0.518
Ge 0.623 0.360 0.717
Ge 0.429 0.926 0.476
Ge 0.816 0.464 0.281
Ge 0.510 0.906 0.048
Ge 0.114 0.936 0.240
O 0.139 0.797 0.861
O 0.896 0.162 0.908
O 0.731 0.163 0.713
O 0.746 0.829 0.002
O 0.419 0.327 0.795
O 0.120 0.313 0.624
O 0.066 0.452 0.882
O 0.554 0.848 0.828
O 0.935 0.331 0.057
O 0.247 0.037 0.718
O 0.942 0.570 0.512
O 0.804 0.479 0.740
O 0.521 0.438 0.618
O 0.354 0.745 0.060
O 0.653 0.468 0.939
O 0.387 0.692 0.718
O 0.947 0.779 0.676
O 0.625 0.570 0.340
O 0.392 0.721 0.494
O 0.294 0.768 0.254
O 0.298 0.374 0.459
O 0.931 0.871 0.324
O 0.534 0.995 0.141
O 0.517 0.000 0.372
O 0.073 0.463 0.310
O 0.632 0.958 0.541
O 0.829 0.588 0.181
O 0.369 0.063 0.983
O 0.166 0.125 0.257
O 0.015 0.979 0.138
O 0.852 0.263 0.494
O 0.201 0.034 0.509
O 0.733 0.272 0.292
O 0.437 0.380 0.150
Ca has 4 to 6 O at 2.17–2.71 Å (uncounted ones from 2.72); Ge has 4 O at 1.72–1.79 Å.

The lowest states of the two searches for Ca9Ge4O18, in the potential:
group  atoms  Å³/atom  meV/atom
P1        62    13.85       0.0
P1        62    13.92       1.9
P1        62    14.09       3.0
P1        62    13.95       4.1
P1        62    14.00       4.2
P1        62    14.03       4.4
P1        62    14.10      12.3
P1        62    14.04      23.0
P1        62    14.06      24.3
P1        62    14.30      26.9
P1        62    14.26      28.5
P1        62    14.37      29.0

The lowest of them:
P1; a 8.979, b 9.489, c 10.155, α 93.3, β 96.3, γ 90.6
Ca 0.766 0.690 0.845
Ca 0.658 0.299 0.097
Ca 0.436 0.816 0.319
Ca 0.282 0.402 0.487
Ca 0.973 0.180 0.597
Ca 0.103 0.515 0.738
Ca 0.003 0.105 0.958
Ca 0.346 0.054 0.553
Ca 0.486 0.588 0.983
Ca 0.751 0.895 0.561
Ca 0.961 0.366 0.296
Ca 0.656 0.530 0.438
Ca 0.096 0.732 0.481
Ca 0.649 0.328 0.707
Ca 0.090 0.756 0.097
Ca 0.384 0.965 0.887
Ca 0.333 0.176 0.174
Ca 0.723 0.967 0.201
Ge 0.624 0.185 0.422
Ge 0.337 0.507 0.219
Ge 0.055 0.879 0.754
Ge 0.891 0.416 0.939
Ge 0.461 0.701 0.660
Ge 0.060 0.008 0.333
Ge 0.314 0.268 0.818
Ge 0.796 0.666 0.222
O 0.954 0.728 0.681
O 0.529 0.331 0.484
O 0.203 0.387 0.255
O 0.985 0.998 0.164
O 0.696 0.455 0.918
O 0.494 0.845 0.563
O 0.241 0.171 0.941
O 0.473 0.173 0.778
O 0.329 0.448 0.855
O 0.987 0.664 0.269
O 0.737 0.493 0.230
O 0.695 0.764 0.339
O 0.911 0.299 0.065
O 0.209 0.891 0.350
O 0.502 0.760 0.830
O 0.717 0.133 0.570
O 0.201 0.925 0.666
O 0.448 0.392 0.132
O 0.933 0.955 0.438
O 0.621 0.591 0.652
O 0.985 0.577 0.939
O 0.911 0.002 0.753
O 0.319 0.660 0.130
O 0.483 0.064 0.362
O 0.411 0.581 0.374
O 0.130 0.877 0.920
O 0.741 0.202 0.297
O 0.286 0.619 0.619
O 0.130 0.174 0.397
O 0.922 0.321 0.793
O 0.540 0.076 0.069
O 0.035 0.483 0.507
O 0.888 0.404 0.509
O 0.455 0.949 0.108
O 0.210 0.264 0.660
O 0.747 0.748 0.073
Ca has 5 to 7 O at 2.15–2.69 Å (uncounted ones from 2.68); Ge has 4 O at 1.72–1.79 Å; O–O contacts of 1.51 Å.

The lowest states of the two searches for Ca9Ge4O19, in the potential:
group  atoms  Å³/atom  meV/atom
P1        64    13.87       0.0
P1        64    14.77       4.3
P1        64    14.30       6.6
P1        64    14.93       8.3
P1        64    14.91       8.8
P1        64    14.04      10.6
P1        64    14.92      10.8
P1        64    14.45      12.1
P1        64    14.40      12.9
P1        64    13.78      13.8
P1        64    13.91      14.2
P1        64    14.37      14.2

The lowest of them:
P1; a 9.031, b 10.544, c 10.966, α 115.0, β 95.1, γ 105.4
Ca 0.027 0.466 0.192
Ca 0.241 0.217 0.519
Ca 0.550 0.733 0.319
Ca 0.003 0.763 0.750
Ca 0.957 0.278 0.671
Ca 0.715 0.732 0.967
Ca 0.647 0.846 0.719
Ca 0.311 0.620 0.763
Ca 0.797 0.212 0.908
Ca 0.364 0.148 0.795
Ca 0.296 0.480 0.988
Ca 0.261 0.805 0.542
Ca 0.622 0.388 0.675
Ca 0.698 0.116 0.288
Ca 0.285 0.860 0.164
Ca 0.771 0.550 0.404
Ca 0.952 0.861 0.277
Ca 0.373 0.251 0.194
Ge 0.948 0.041 0.072
Ge 0.613 0.441 0.045
Ge 0.049 0.443 0.460
Ge 0.545 0.038 0.503
Ge 0.006 0.572 0.936
Ge 0.942 0.961 0.579
Ge 0.454 0.955 0.941
Ge 0.398 0.502 0.453
O 0.997 0.068 0.493
O 0.947 0.705 0.058
O 0.471 0.061 0.119
O 0.504 0.518 0.332
O 0.266 0.866 0.832
O 0.211 0.653 0.953
O 0.736 0.643 0.625
O 0.105 0.939 0.655
O 0.437 0.353 0.461
O 0.910 0.515 0.767
O 0.820 0.791 0.433
O 0.530 0.813 0.915
O 0.419 0.323 0.027
O 0.883 0.900 0.904
O 0.045 0.624 0.527
O 0.531 0.890 0.539
O 0.192 0.427 0.352
O 0.172 0.041 0.270
O 0.403 0.110 0.578
O 0.647 0.357 0.878
O 0.708 0.194 0.542
O 0.835 0.973 0.168
O 0.230 0.299 0.761
O 0.122 0.399 0.581
O 0.647 0.625 0.727
O 0.514 0.946 0.321
O 0.959 0.209 0.080
O 0.375 0.419 0.771
O 0.763 0.450 0.163
O 0.269 0.649 0.222
O 0.010 0.415 0.957
O 0.852 0.056 0.707
O 0.395 0.661 0.589
O 0.556 0.053 0.862
O 0.148 0.048 0.137
O 0.584 0.613 0.091
O 0.168 0.735 0.303
O 0.863 0.345 0.355
Ca has 5 to 8 O at 2.21–2.70 Å (uncounted ones from 2.75); Ge has 4 O at 1.71–1.85 Å; O–O contacts of 1.49–1.52 Å.

The lowest states of the two searches for Ca2GeKrO4, in the potential:
group   atoms  Å³/atom  meV/atom
P-1        16    16.45       0.0
P-1        16    16.45       0.0
P-1        32    16.45       0.0
P-1        32    17.61       2.6
P21/c      32    16.48       6.5
P-1        32    16.17       6.8
P21212     64    16.43       7.8
C2/m       16    15.38       8.4
P-1        48    16.27       8.7
P-1        32    16.10      12.0
P-1        48    16.05      12.7
P21        16    15.46      12.7

The lowest of them:
P-1; a 6.555, b 6.693, c 6.729, α 78.8, β 65.5, γ 87.9
Ca 2i 0.295 0.811 0.196
Ca 2i 0.767 0.478 0.273
Ge 2i 0.776 0.651 0.747
Kr 2i 0.243 0.033 0.730
O 2i 0.159 0.562 0.086
O 2i 0.388 0.459 0.360
O 2i 0.955 0.260 0.448
O 2i 0.359 0.164 0.100
Ca has 5 O at 2.24–2.56 Å; Ge has 4 O at 1.74–1.80 Å.

The lowest states of the two searches for Ca4Ge2KrO8, in the potential:
group  atoms  Å³/atom  meV/atom
P1        15    14.92       0.0
P1        30    14.93       0.7
P-1       30    14.91       1.1
P-1       30    14.98       1.1
P-1       15    14.99       1.4
P1        30    15.12      12.5
C2        45    15.74      18.7
P-1       30    15.74      18.7
P2/c      30    15.74      18.7
C2        15    15.74      18.8
P1        30    15.74      18.8
C2        15    15.74      18.8

The lowest of them:
P1; a 5.399, b 5.494, c 9.130, α 73.8, β 89.9, γ 60.7
Ca 0.333 0.813 0.042
Ca 0.639 0.202 0.956
Ca 0.260 0.030 0.658
Ca 0.779 0.978 0.342
Ge 0.053 0.362 0.216
Ge 0.915 0.637 0.784
Kr 0.454 0.493 0.502
O 0.005 0.717 0.173
O 0.999 0.267 0.838
O 0.225 0.649 0.831
O 0.751 0.368 0.138
O 0.767 0.799 0.589
O 0.075 0.191 0.411
O 0.626 0.866 0.863
O 0.371 0.127 0.157
Ca has 5 or 6 O at 2.21–2.62 Å; Ge has 4 O at 1.74–1.77 Å.

The lowest states of the two searches for Ca8Ge4Kr3O16, in the potential:
group  atoms  Å³/atom  meV/atom
P1        62    17.24       0.0
P1        62    17.13       5.7
P1        62    17.27      10.7
P1        62    17.14      11.3
P1        62    17.37      12.0
P1        62    17.25      13.7
P1        62    17.24      14.2
P1        62    17.35      15.5
P1        62    17.21      15.9
P1        62    17.44      16.0
P1        62    17.20      16.6
P1        62    17.12      17.4

The lowest of them:
P1; a 8.989, b 11.093, c 11.358, α 73.1, β 84.3, γ 81.3
Ca 0.858 0.123 0.292
Ca 0.678 0.544 0.029
Ca 0.253 0.023 0.325
Ca 0.431 0.417 0.851
Ca 0.451 0.744 0.719
Ca 0.055 0.517 0.498
Ca 0.591 0.913 0.111
Ca 0.991 0.347 0.970
Ca 0.503 0.131 0.473
Ca 0.833 0.295 0.644
Ca 0.188 0.253 0.731
Ca 0.773 0.162 0.930
Ca 0.708 0.606 0.397
Ca 0.882 0.927 0.598
Ca 0.771 0.613 0.697
Ca 0.029 0.676 0.947
Ge 0.604 0.230 0.142
Ge 0.580 0.135 0.735
Ge 0.111 0.598 0.720
Ge 0.283 0.181 0.066
Ge 0.089 0.223 0.423
Ge 0.900 0.474 0.237
Ge 0.603 0.862 0.435
Ge 0.727 0.858 0.857
Kr 0.319 0.836 0.975
Kr 0.464 0.420 0.472
Kr 0.273 0.730 0.356
Kr 0.318 0.517 0.164
Kr 0.977 0.866 0.150
Kr 0.189 0.966 0.688
O 0.946 0.310 0.321
O 0.430 0.948 0.459
O 0.572 0.569 0.843
O 0.661 0.835 0.729
O 0.635 0.011 0.876
O 0.234 0.648 0.802
O 0.970 0.568 0.311
O 0.249 0.269 0.915
O 0.695 0.758 0.003
O 0.824 0.497 0.567
O 0.956 0.499 0.081
O 0.617 0.227 0.292
O 0.106 0.180 0.147
O 0.030 0.071 0.443
O 0.409 0.139 0.679
O 0.208 0.470 0.671
O 0.367 0.027 0.128
O 0.071 0.288 0.546
O 0.964 0.552 0.835
O 0.721 0.123 0.620
O 0.919 0.863 0.825
O 0.603 0.716 0.550
O 0.621 0.810 0.303
O 0.705 0.513 0.240
O 0.956 0.248 0.821
O 0.728 0.326 0.037
O 0.696 0.081 0.129
O 0.604 0.268 0.782
O 0.740 0.959 0.436
O 0.276 0.205 0.371
O 0.427 0.278 0.075
O 0.012 0.705 0.598
Ca has 4 to 6 O at 2.13–2.67 Å (uncounted ones from 2.61); Ge has 4 O at 1.71–1.84 Å.

The lowest states of the two searches for GeKrO4, in the potential:
group  atoms  Å³/atom  meV/atom
P1        48    21.16       0.0
P1        48    21.17       0.0
P1        48    21.15       0.2
P1        48    21.30       0.2
P1        48    21.29       0.4
P-1       24    21.22       0.4
P1        24    21.25       0.5
P1        24    21.39       0.6
P1        24    21.54       0.7
P1        24    21.26       0.7
P1        24    21.35       0.8
P1        24    21.41       0.8

The lowest of them:
P1; a 7.697, b 7.699, c 17.451, α 84.8, β 83.4, γ 82.6
Ge 0.489 0.688 0.558
Ge 0.266 0.957 0.446
Ge 0.086 0.637 0.446
Ge 0.310 0.367 0.557
Ge 0.990 0.187 0.558
Ge 0.766 0.457 0.446
Ge 0.587 0.136 0.446
Ge 0.810 0.867 0.558
Kr 0.423 0.657 0.792
Kr 0.064 0.766 0.206
Kr 0.565 0.668 0.266
Kr 0.951 0.590 0.742
Kr 0.008 0.063 0.796
Kr 0.665 0.161 0.215
Kr 0.136 0.240 0.260
Kr 0.510 0.154 0.738
O 0.099 0.749 0.955
O 0.788 0.627 0.075
O 0.991 0.097 0.054
O 0.269 0.223 0.922
O 0.386 0.519 0.610
O 0.439 0.055 0.393
O 0.188 0.807 0.393
O 0.637 0.768 0.610
O 0.172 0.359 0.917
O 0.287 0.450 0.075
O 0.460 0.904 0.092
O 0.231 0.801 0.971
O 0.247 0.467 0.469
O 0.981 0.705 0.534
O 0.329 0.858 0.534
O 0.095 0.119 0.469
O 0.613 0.376 0.948
O 0.396 0.054 0.080
O 0.410 0.490 0.104
O 0.691 0.807 0.917
O 0.888 0.017 0.610
O 0.938 0.556 0.393
O 0.690 0.305 0.394
O 0.138 0.268 0.610
O 0.614 0.953 0.917
O 0.862 0.056 0.030
O 0.868 0.481 0.080
O 0.757 0.390 0.915
O 0.747 0.966 0.470
O 0.481 0.206 0.533
O 0.830 0.357 0.534
O 0.595 0.618 0.470
Ge has 4 O at 1.74–1.75 Å; O–O contacts of 1.21 Å.
